# A shear to the peak of the stress for S135: AgB3PbF12

Its self-consistent runs. A gap that is reported also takes in k-points off these meshes
| Program | Functional | Cutoff (eV) | Cell | Å³/atom | k-points | Energy (eV) | Band edges on its mesh (eV) | Pressure (GPa) | Largest force (eV/Å) |
| --- | --- | --- | --- | --- | --- | --- | --- | --- | --- |
| Our DFT code | r2scan+rvv10 | 500 | Ag2Pb2B6F24 | 12.598 | 23 | −59429.86932 | 2.7131 7.1050 | −0.033 | 0.0007 |
| Our DFT code | r2scan+rvv10 | 500 | Ag2Pb2B6F24 | 12.724 | 23 | −59429.86057 | 2.6099 6.9981 | −0.402 | 0.0008 |
| Our DFT code | r2scan+rvv10 | 500 | Ag2Pb2B6F24 | 12.724 | 23 | −59429.86322 | 2.5903 6.9485 | −0.323 | 0.0009 |
| Our DFT code | r2scan+rvv10 | 500 | Ag2Pb2B6F24 | 12.724 | 23 | −59429.86462 | 2.5808 6.9677 | −0.320 | 0.0018 |
| Our DFT code | r2scan+rvv10 | 500 | Ag2Pb2B6F24 | 12.598 | 23 | −59429.86737 | 2.7144 7.1044 | −0.032 | 0.0007 |
| Our DFT code | r2scan+rvv10 | 500 | Ag2Pb2B6F24 | 12.598 | 23 | −59429.86746 | 2.7072 7.1013 | −0.027 | 0.0016 |
| Our DFT code | r2scan+rvv10 | 500 | Ag2Pb2B6F24 | 12.587 | 23 | −59429.86954 | 2.7200 7.1164 | 0.003 | 0.0009 |
| Our DFT code | r2scan+rvv10 | 500 | Ag2Pb2B6F24 | 12.589 | 23 | −59429.86955 | 2.7188 7.1144 | 0.000 | 0.0027 |
| Our DFT code | r2scan+rvv10 | 500 | Ag2Pb2B6F24 | 12.560 | 23 | −59429.81598 | 2.7689 7.1386 | 0.128 | 0.0005 |
| Our DFT code | r2scan+rvv10 | 500 | Ag2Pb2B6F24 | 12.611 | 23 | −59429.81809 | 2.7235 7.0864 | −0.011 | 0.0022 |
| Our DFT code | r2scan+rvv10 | 500 | Ag2Pb2B6F24 | 12.606 | 23 | −59429.81834 | 2.7323 7.0930 | −0.005 | 0.0010 |
| Our DFT code | r2scan+rvv10 | 500 | Ag2Pb2B6F24 | 12.604 | 23 | −59429.81837 | 2.7349 7.0945 | −0.001 | 0.0015 |
| Our DFT code | r2scan+rvv10 | 500 | Ag2Pb2B6F24 | 12.624 | 23 | −59429.66140 | 2.7542 7.0411 | 0.018 | 0.0015 |
| Our DFT code | r2scan+rvv10 | 500 | Ag2Pb2B6F24 | 12.632 | 23 | −59429.66139 | 2.7421 7.0265 | −0.004 | 0.0015 |
| Our DFT code | r2scan+rvv10 | 500 | Ag2Pb2B6F24 | 12.661 | 23 | −59429.43011 | 2.7188 6.9203 | 0.032 | 0.0028 |
| Our DFT code | r2scan+rvv10 | 500 | Ag2Pb2B6F24 | 12.690 | 23 | −59429.42899 | 2.6872 6.8638 | −0.006 | 0.0016 |
| Our DFT code | r2scan+rvv10 | 500 | Ag2Pb2B6F24 | 12.691 | 23 | −59429.42836 | 2.6856 6.8602 | −0.004 | 0.0019 |
| Our DFT code | r2scan+rvv10 | 500 | Ag2Pb2B6F24 | 12.689 | 23 | −59429.42836 | 2.6892 6.8628 | −0.000 | 0.0020 |
| Our DFT code | r2scan+rvv10 | 500 | Ag2Pb2B6F24 | 12.744 | 23 | −59429.17343 | 2.6288 6.7149 | 0.024 | 0.0023 |
| Our DFT code | r2scan+rvv10 | 500 | Ag2Pb2B6F24 | 12.781 | 23 | −59429.18726 | 2.5374 6.6208 | −0.025 | 0.0011 |
| Our DFT code | r2scan+rvv10 | 500 | Ag2Pb2B6F24 | 12.782 | 23 | −59429.19515 | 2.5391 6.6373 | −0.021 | 0.0010 |
| Our DFT code | r2scan+rvv10 | 500 | Ag2Pb2B6F24 | 12.768 | 23 | −59429.20450 | 2.5575 6.6759 | −0.013 | 0.0015 |
| Our DFT code | r2scan+rvv10 | 500 | Ag2Pb2B6F24 | 12.747 | 23 | −59429.24501 | 2.5390 6.7227 | −0.010 | 0.0004 |
| Our DFT code | r2scan+rvv10 | 500 | Ag2Pb2B6F24 | 12.728 | 23 | −59429.24119 | 2.5583 6.7764 | −0.022 | 0.0018 |
| Our DFT code | r2scan+rvv10 | 500 | Ag2Pb2B6F24 | 12.740 | 23 | −59429.24805 | 2.5287 6.7365 | −0.024 | 0.0015 |
| Our DFT code | r2scan+rvv10 | 500 | Ag2Pb2B6F24 | 12.736 | 23 | −59429.24946 | 2.5261 6.7369 | −0.018 | 0.0010 |
| Our DFT code | r2scan+rvv10 | 500 | Ag2Pb2B6F24 | 12.674 | 23 | −59429.26029 | 2.5079 6.7567 | 0.037 | 0.0016 |
| Our DFT code | r2scan+rvv10 | 500 | Ag2Pb2B6F24 | 12.631 | 23 | −59429.26390 | 2.5404 6.7325 | 0.108 | 0.0020 |
| Our DFT code | r2scan+rvv10 | 500 | Ag2Pb2B6F24 | 12.659 | 23 | −59429.26666 | 2.5222 6.7338 | 0.047 | 0.0017 |
| Our DFT code | r2scan+rvv10 | 500 | Ag2Pb2B6F24 | 12.672 | 23 | −59429.26772 | 2.5168 6.7225 | 0.017 | 0.0019 |
| Our DFT code | r2scan+rvv10 | 500 | Ag2Pb2B6F24 | 12.680 | 23 | −59429.26800 | 2.5161 6.7183 | 0.006 | 0.0009 |
| Our DFT code | r2scan+rvv10 | 500 | Ag2Pb2B6F24 | 12.661 | 23 | −59429.55105 | 2.7155 6.9502 | −0.011 | 0.0020 |
| Our DFT code | r2scan+rvv10 | 500 | Ag2Pb2B6F24 | 12.653 | 23 | −59429.55163 | 2.7238 6.9637 | −0.001 | 0.0015 |
| Our DFT code | r2scan+rvv10 | 500 | Ag2Pb2B6F24 | 12.716 | 23 | −59429.29994 | 2.6658 6.7820 | 0.021 | 0.0005 |
| Our DFT code | r2scan+rvv10 | 500 | Ag2Pb2B6F24 | 12.732 | 23 | −59429.29850 | 2.6447 6.7521 | −0.007 | 0.0022 |
| Our DFT code | r2scan+rvv10 | 500 | Ag2Pb2B6F24 | 12.732 | 23 | −59429.29862 | 2.6392 6.7497 | −0.006 | 0.0017 |
| Our DFT code | r2scan+rvv10 | 500 | Ag2Pb2B6F24 | 12.730 | 23 | −59429.29926 | 2.6186 6.7402 | −0.003 | 0.0014 |
| Our DFT code | r2scan+rvv10 | 500 | Ag2Pb2B6F24 | 12.726 | 23 | −59429.30175 | 2.5572 6.7242 | 0.021 | 0.0021 |
| Our DFT code | r2scan+rvv10 | 500 | Ag2Pb2B6F24 | 12.732 | 23 | −59429.30137 | 2.5811 6.7211 | −0.003 | 0.0015 |
| Our DFT code | r2scan+rvv10 | 500 | Ag2Pb2B6F24 | 12.732 | 23 | −59429.30259 | 2.5688 6.7186 | 0.002 | 0.0018 |
| Our DFT code | r2scan+rvv10 | 500 | Ag2Pb2B6F24 | 12.671 | 23 | −59429.49101 | 2.7058 6.9137 | −0.004 | 0.0010 |
| Our DFT code | r2scan+rvv10 | 500 | Ag2Pb2B6F24 | 12.711 | 23 | −59429.36307 | 2.6413 6.7904 | 0.000 | 0.0023 |
| Our DFT code | r2scan+rvv10 | 500 | Ag2Pb2B6F24 | 12.706 | 23 | −59429.36360 | 2.6652 6.8085 | 0.009 | 0.0015 |
| Our DFT code | r2scan+rvv10 | 500 | Ag2Pb2B6F24 | 12.705 | 23 | −59429.35954 | 2.6876 6.8237 | 0.009 | 0.0019 |
| Our DFT code | r2scan+rvv10 | 500 | Ag2Pb2B6F24 | 12.709 | 23 | −59429.36371 | 2.6702 6.8100 | 0.003 | 0.0021 |
| Our DFT code | r2scan+rvv10 | 500 | Ag2Pb2B6F24 | 12.709 | 23 | −59429.36383 | 2.6723 6.8110 | 0.001 | 0.0010 |
